# Phonons of MgGa2Ge in DFT: MgGa2Ge20

Calculated with VASP (r²SCAN+rVV10) and phonopy.

## The displacements

| Run | Atom | Displacement (Å) | Energy above the undisplaced cell (meV) | Restoring force over displacement (eV/Å²) | Electronic steps |
| --- | --- | --- | --- | --- | --- |
| 1 | Mg 1 | −0.0104 −0.0020 −0.0170 | 0.80 | 3.006 | 89 |
| 2 | Ga 15 | −0.0104 −0.0020 −0.0170 | 1.51 | 5.639 | 80 |
| 3 | Ga 29 | −0.0104 −0.0020 −0.0170 | 1.29 | 7.822 | 54 |
| 4 | Ge 43 | −0.0104 −0.0020 −0.0170 | 1.48 | 5.898 | 50 |
| 5 | Mg 1 | 0.0104 0.0020 0.0170 | 0.36 | 2.986 | 73 |
| 6 | Ga 15 | 0.0104 0.0020 0.0170 | 0.70 | 5.603 | 44 |
| 7 | Ga 29 | 0.0104 0.0020 0.0170 | 1.80 | 7.728 | 44 |
| 8 | Ge 43 | 0.0104 0.0020 0.0170 | 0.82 | 5.749 | 61 |

## The run that the report quotes

```
DAV:  48    -0.558411495246E+03    0.30604E-05   -0.17736E-06  6248   0.131E-02    0.581E-02
DAV:  49    -0.558411479477E+03    0.15769E-04   -0.10306E-06  6104   0.918E-03    0.424E-02
DAV:  50    -0.558411471430E+03    0.80468E-05   -0.74872E-07  5720   0.111E-02    0.348E-02
DAV:  51    -0.558411453527E+03    0.17903E-04   -0.68819E-07  5656   0.101E-02    0.195E-02
DAV:  52    -0.558411438857E+03    0.14670E-04   -0.75668E-07  5480   0.941E-03    0.132E-02
DAV:  53    -0.558411435759E+03    0.30971E-05   -0.79633E-07  5400   0.568E-03    0.122E-02
DAV:  54    -0.558411436132E+03   -0.37301E-06   -0.70404E-07  5264   0.422E-03
   1 F= -.55841144E+03 E0= -.55837856E+03  d E =-.657565E-01
```

```
  FREE ENERGIE OF THE ION-ELECTRON SYSTEM (eV)
  ---------------------------------------------------
  free  energy   TOTEN  =      -558.41143613 eV

  energy  without entropy=     -558.34567968  energy(sigma->0) =     -558.37855791
 POSITION                                       TOTAL-FORCE (eV/Angst)
 -----------------------------------------------------------------------------------
     -2.09962      1.21222     -6.91431         0.001060     -0.000805      0.013896
     -4.19924      4.84886     -6.91431        -0.000252      0.000589      0.013895
     -6.29885      8.48551     -6.91431        -0.000007     -0.000329      0.014150
     -6.29885      1.21222     -6.91431        -0.000376     -0.000219      0.014111
     -8.39847      4.84886     -6.91431        -0.001141      0.000189      0.014395
     -0.00000      4.84886     -6.91431         0.000487      0.000348      0.014152
     -2.09962      8.48551     -6.91431         0.000363     -0.000011      0.014156
     -0.00000      4.84886     -3.38500         0.001844      0.000202     -0.016017
     -2.09962      8.48551     -3.38500        -0.000911      0.000144     -0.016801
     -2.09962      1.21221     -3.38500         0.003630     -0.005737     -0.019513
     -4.19924      4.84886     -3.38500        -0.005222      0.005324     -0.021525
     -6.29885      8.48551     -3.38500         0.000316      0.000052     -0.015231
     -6.29885      1.21221     -3.38500        -0.001096     -0.000717     -0.017075
     -8.39847      4.84886     -3.38500        -0.000904      0.000071     -0.016656
     -2.09962      3.63664     -5.49741         0.001422     -0.001476      0.018884
     -4.19924      7.27329     -5.49741        -0.000044      0.000726      0.017340
     -4.19924     -0.00000     -5.49741        -0.000794     -0.000412      0.020750
     -6.29885      3.63664     -5.49741        -0.000940      0.000995      0.018952
     -8.39847      7.27329     -5.49741        -0.000853      0.001027      0.017775
      0.00000      7.27329     -5.49741        -0.000436     -0.002209      0.020646
    -10.49809      3.63664     -5.49741        -0.000023      0.001258      0.016257
      0.00000      2.42443     -4.80190         0.003557     -0.003922     -0.019599
     -2.09962      6.06108     -4.80190         0.001349      0.002417     -0.020350
     -4.19924      9.69773     -4.80190         0.001354     -0.000360     -0.020391
     -4.19924      2.42443     -4.80190        -0.002087     -0.001414     -0.021197
     -6.29885      6.06108     -4.80190         0.000140      0.002099     -0.018092
      2.09962      6.06108     -4.80190        -0.001311     -0.000252     -0.016350
     -8.39847      2.42443     -4.80190         0.000384      0.001384     -0.021120
     -2.11000      3.63465     -1.24368         0.054570      0.011603      0.135303
     -4.19924      7.27329     -1.22670        -0.002351      0.000313     -0.014896
      4.19924      7.27329     -1.22670         0.002583     -0.004648     -0.013625
     -6.29885      3.63664     -1.22670        -0.000616      0.004620     -0.012154
      2.09962      3.63664     -1.22670        -0.004122      0.001202     -0.010420
     -0.00000      7.27329     -1.22670         0.000614     -0.002329     -0.013383
    -10.49809      3.63664     -1.22670         0.001132      0.001787     -0.010764
    -10.49809      6.06108     -9.07262         0.003257     -0.000493      0.013753
     -2.09962      6.06108     -9.07262        -0.001432     -0.001124      0.015511
    -12.59771      2.42443     -9.07262         0.000475      0.000942      0.017233
     -4.19924      2.42443     -9.07262         0.000883      0.000027      0.015806
     -6.29885      6.06108     -9.07262        -0.000784      0.001521      0.013844
      2.09962      6.06108     -9.07262        -0.002830     -0.000591      0.011804
     -8.39847      2.42443     -9.07262         0.001242     -0.000408     -0.081897
      0.00000      2.42443     -2.07333        -0.008070      0.002850      0.010380
     -2.09962      6.06108     -2.07333        -0.003633      0.007817      0.005999
     -4.19924      9.69773     -2.07333         0.001733     -0.000024      0.013305
     -4.19924      2.42443     -2.07333        -0.039228     -0.022342     -0.005122
     -6.29885      6.06108     -2.07333        -0.001408     -0.000310      0.012600
      2.09962      6.06108     -2.07333         0.000586      0.002868      0.012831
     -8.39847      2.42443     -2.07333         0.000730     -0.001499      0.012624
     -2.09962      3.63664     -8.22598        -0.000412     -0.001109     -0.013566
     -4.19924      7.27329     -8.22598        -0.000640      0.000886     -0.013659
     -4.19924     -0.00000     -8.22598        -0.001080      0.000169     -0.014116
     -6.29885      3.63664     -8.22598        -0.001493     -0.000317     -0.016326
     -8.39847      7.27329     -8.22598         0.000615      0.000702     -0.013842
     -0.00000      7.27329     -8.22598        -0.000132     -0.000877     -0.013707
    -10.49809      3.63664     -8.22598         0.000302     -0.000198     -0.012962
 -----------------------------------------------------------------------------------
    total drift:                               -0.003377      0.001709      0.001844
```

## Frequencies at the wave vectors that the supercell holds, in THz

(−0.429, −0.143, 0.286): 1.77 2.12 2.24 2.43 2.68 2.84 3.05 3.40 3.87 4.09 4.26 4.34 4.89 5.22 5.42 6.04 6.18 6.41 6.95 7.10 7.32 7.38 7.66 7.83

Further known sources of error: the electrons' incomplete convergence.
